# A comparison of methods: Na2Cu4TeCl8

The nominal charges in Na2Cu4TeCl8 are Na +1, Cu +2, Te -2 and Cl -1.

VASP's OUTCAR for polymorph S1, relaxed in r2SCAN+D3(BJ)
  FREE ENERGIE OF THE ION-ELECTRON SYSTEM (eV)
  ---------------------------------------------------
  free  energy   TOTEN  =      -281.03468510 eV
  energy  without entropy=     -281.03468510  energy(sigma->0) =     -281.03468510
 Edisp (eV)   -3.62701
  in kB      -2.58593    -3.01941    -2.84948     0.00000     0.00000     0.03177
  external pressure =       -2.82 kB  Pullay stress =        0.00 kB
 VOLUME and BASIS-vectors are now :
 -----------------------------------------------------------------------------
  energy-cutoff  :      600.00
  volume of cell :      663.08
      direct lattice vectors                 reciprocal lattice vectors
    -6.765682899  0.000000000  0.004573923    -0.147807020  0.000000000 -0.003373418
     0.163563816 -0.000000000 -7.166582969    -0.000094335  0.000000000 -0.139538666
     0.000000000-13.675660100 -0.000000000     0.000000000 -0.073122613  0.000000000
  length of vectors
     6.765684445  7.168449245 13.675660100     0.147845511  0.139538698  0.073122613

VASP's OUTCAR for polymorph S1, relaxed in r2SCAN+D4
  FREE ENERGIE OF THE ION-ELECTRON SYSTEM (eV)
  ---------------------------------------------------
  free  energy   TOTEN  =      -279.97043178 eV
  energy  without entropy=     -279.97043178  energy(sigma->0) =     -279.97043178
  Edisp (eV):   -2.52515
  in kB      -2.50926    -2.96929    -2.76600     0.00000     0.00000     0.04323
  external pressure =       -2.75 kB  Pullay stress =        0.00 kB
 VOLUME and BASIS-vectors are now :
 -----------------------------------------------------------------------------
  energy-cutoff  :      600.00
  volume of cell :      671.43
      direct lattice vectors                 reciprocal lattice vectors
    -6.781158677  0.000000000  0.005463362    -0.147470140  0.000000000 -0.003372066
     0.164869262 -0.000000000 -7.210207502    -0.000111742  0.000000000 -0.138694819
    -0.000000000-13.732728159  0.000000000     0.000000000 -0.072818743  0.000000000
  length of vectors
     6.781160878  7.212092213 13.732728159     0.147508688  0.138694864  0.072818743

VASP's OUTCAR for polymorph F1, relaxed in r2SCAN+D3(BJ)
  FREE ENERGIE OF THE ION-ELECTRON SYSTEM (eV)
  ---------------------------------------------------
  free  energy   TOTEN  =      -140.41310750 eV
  energy  without entropy=     -140.41310750  energy(sigma->0) =     -140.41310750
 Edisp (eV)   -1.75157
  in kB      -2.77714    -2.62753    -2.60218     0.15228     0.01344     0.02101
  external pressure =       -2.67 kB  Pullay stress =        0.00 kB
 VOLUME and BASIS-vectors are now :
 -----------------------------------------------------------------------------
  energy-cutoff  :      600.00
  volume of cell :      342.47
      direct lattice vectors                 reciprocal lattice vectors
     6.869861273 -0.020881794  0.095647973     0.144935632  0.015276515  0.048420452
    -0.762733507  7.207912828  0.008993622    -0.000328468  0.138634457  0.053858607
    -2.017151686 -2.678795905  6.883038202    -0.002013623 -0.000393430  0.144541446
  length of vectors
     6.870558819  7.248161879  7.656439337     0.153571642  0.148729184  0.144556007

VASP's OUTCAR for polymorph F1, relaxed in r2SCAN+D4
  FREE ENERGIE OF THE ION-ELECTRON SYSTEM (eV)
  ---------------------------------------------------
  free  energy   TOTEN  =      -139.85270787 eV
  energy  without entropy=     -139.85270787  energy(sigma->0) =     -139.85270787
  Edisp (eV):   -1.22536
  in kB      -2.42724    -2.59289    -2.71180    -0.20101    -0.01542     0.05289
  external pressure =       -2.58 kB  Pullay stress =        0.00 kB
 VOLUME and BASIS-vectors are now :
 -----------------------------------------------------------------------------
  energy-cutoff  :      600.00
  volume of cell :      346.65
      direct lattice vectors                 reciprocal lattice vectors
     6.872161389 -0.036504138  0.029475724     0.145384271  0.015574243  0.049679900
    -0.779625608  7.267479981  0.003216686     0.000499865  0.137629043  0.053904630
    -2.079169532 -2.708056685  6.933477711    -0.000618292 -0.000130060  0.143991558
  length of vectors
     6.872321553  7.309178593  7.728494686     0.154425502  0.147809717  0.143992944

VASP's OUTCAR for polymorph S5, relaxed in r2SCAN+D3(BJ)
  FREE ENERGIE OF THE ION-ELECTRON SYSTEM (eV)
  ---------------------------------------------------
  free  energy   TOTEN  =      -280.99186925 eV
  energy  without entropy=     -280.99186925  energy(sigma->0) =     -280.99186925
 Edisp (eV)   -3.64204
  in kB      -2.39207    -2.71194    -2.72578     0.06295     0.00327     0.00274
  external pressure =       -2.61 kB  Pullay stress =        0.00 kB
 VOLUME and BASIS-vectors are now :
 -----------------------------------------------------------------------------
  energy-cutoff  :      600.00
  volume of cell :      660.44
      direct lattice vectors                 reciprocal lattice vectors
     6.793274933 -0.000794328 -0.001402889     0.147206004  0.007345813  0.003581599
    -0.354427628  7.103015219 -0.000990242     0.000017185  0.140786628  0.003503452
    -0.316025562 -0.340569000 13.687356560     0.000015089  0.000010938  0.073060747
  length of vectors
     6.793275124  7.111852440 13.695239647     0.147432685  0.140830214  0.073060749

VASP's OUTCAR for polymorph S5, relaxed in r2SCAN+D4
  FREE ENERGIE OF THE ION-ELECTRON SYSTEM (eV)
  ---------------------------------------------------
  free  energy   TOTEN  =      -279.92024742 eV
  energy  without entropy=     -279.92024742  energy(sigma->0) =     -279.92024742
  Edisp (eV):   -2.53325
  in kB      -2.51735    -2.82429    -2.86848     0.06495    -0.00785     0.01932
  external pressure =       -2.74 kB  Pullay stress =        0.00 kB
 VOLUME and BASIS-vectors are now :
 -----------------------------------------------------------------------------
  energy-cutoff  :      600.00
  volume of cell :      669.02
      direct lattice vectors                 reciprocal lattice vectors
     6.810754450 -0.003680610 -0.006296462     0.146833991  0.007363174  0.003677604
    -0.358354251  7.148814345 -0.005269722     0.000078907  0.139889930  0.003578700
    -0.326552881 -0.351356922 13.741600393     0.000067310  0.000057020  0.072774785
  length of vectors
     6.810758355  7.157792402 13.749969812     0.147064482  0.139935720  0.072774839

VASP's OUTCAR for polymorph F2, relaxed in r2SCAN+D3(BJ)
  FREE ENERGIE OF THE ION-ELECTRON SYSTEM (eV)
  ---------------------------------------------------
  free  energy   TOTEN  =      -280.92095860 eV
  energy  without entropy=     -280.92095860  energy(sigma->0) =     -280.92095860
 Edisp (eV)   -3.60132
  in kB      -2.76678    -2.79960    -2.75019    -0.02643    -0.05172    -0.06666
  external pressure =       -2.77 kB  Pullay stress =        0.00 kB
 VOLUME and BASIS-vectors are now :
 -----------------------------------------------------------------------------
  energy-cutoff  :      600.00
  volume of cell :      668.63
      direct lattice vectors                 reciprocal lattice vectors
     8.637889562 -0.006633045 -0.000646793     0.115725004 -0.053231960 -0.041908798
     4.068852331  8.846630414 -0.001324829     0.000084391  0.112993821 -0.031740741
     4.295985257  2.453644858  8.746148955     0.000008571  0.000013179  0.114328129
  length of vectors
     8.637892133  9.737475583 10.048431916     0.134097969  0.117367310  0.114328130

VASP's OUTCAR for polymorph F2, relaxed in r2SCAN+D4
  FREE ENERGIE OF THE ION-ELECTRON SYSTEM (eV)
  ---------------------------------------------------
  free  energy   TOTEN  =      -279.87169537 eV
  energy  without entropy=     -279.87169537  energy(sigma->0) =     -279.87169537
  Edisp (eV):   -2.51423
  in kB      -2.81413    -2.80123    -2.77051    -0.06330    -0.05932    -0.04409
  external pressure =       -2.80 kB  Pullay stress =        0.00 kB
 VOLUME and BASIS-vectors are now :
 -----------------------------------------------------------------------------
  energy-cutoff  :      600.00
  volume of cell :      677.03
      direct lattice vectors                 reciprocal lattice vectors
     8.682474703 -0.014142978 -0.001808566     0.115079480 -0.053015475 -0.041760907
     4.082174100  8.869262688 -0.010385358     0.000176905  0.112630643 -0.031494518
     4.314853592  2.448789798  8.781594466     0.000023910  0.000122282  0.113828690
  length of vectors
     8.682486410  9.763609674 10.086175408     0.133408773  0.116951262  0.113828758

VASP's OUTCAR for polymorph S24, relaxed in r2SCAN+D3(BJ)
  FREE ENERGIE OF THE ION-ELECTRON SYSTEM (eV)
  ---------------------------------------------------
  free  energy   TOTEN  =      -561.91084726 eV
  energy  without entropy=     -561.91084726  energy(sigma->0) =     -561.91084726
 Edisp (eV)   -7.33038
  in kB      -2.35977    -2.29737    -2.54097     0.02592     0.03625     0.02346
  external pressure =       -2.40 kB  Pullay stress =        0.00 kB
 VOLUME and BASIS-vectors are now :
 -----------------------------------------------------------------------------
  energy-cutoff  :      600.00
  volume of cell :     1312.58
      direct lattice vectors                 reciprocal lattice vectors
     9.512671390 -0.005001094 -0.002106652     0.105125369  0.003857925  0.001802151
    -0.370537022 10.096976999 -0.000300446     0.000052094  0.099041459  0.000111321
    -0.233715863 -0.015237485 13.666033080     0.000016206  0.000002772  0.073174404
  length of vectors
     9.512672938 10.103773666 13.668039927     0.105211570  0.099041536  0.073174406

VASP's OUTCAR for polymorph S24, relaxed in r2SCAN+D4
  FREE ENERGIE OF THE ION-ELECTRON SYSTEM (eV)
  ---------------------------------------------------
  free  energy   TOTEN  =      -559.75336110 eV
  energy  without entropy=     -559.75336110  energy(sigma->0) =     -559.75336110
  Edisp (eV):   -5.09197
  in kB      -2.80695    -2.78926    -3.02896    -0.00507     0.03652     0.00977
  external pressure =       -2.88 kB  Pullay stress =        0.00 kB
 VOLUME and BASIS-vectors are now :
 -----------------------------------------------------------------------------
  energy-cutoff  :      600.00
  volume of cell :     1330.18
      direct lattice vectors                 reciprocal lattice vectors
     9.554174422 -0.022521603 -0.004642107     0.104676679  0.004030885  0.001823000
    -0.390717407 10.147056244 -0.001437795     0.000232390  0.098559715  0.000122966
    -0.238339497 -0.016558135 13.722065184     0.000035436  0.000011691  0.072875958
  length of vectors
     9.554202094 10.154575943 13.724144884     0.104770122  0.098560066  0.072875967

VASP's OUTCAR for polymorph S24, relaxed in r2SCAN+rVV10
  FREE ENERGIE OF THE ION-ELECTRON SYSTEM (eV)
  ---------------------------------------------------
  free  energy   TOTEN  =      -539.10648315 eV
  energy  without entropy=     -539.10648315  energy(sigma->0) =     -539.10648315
  in kB      -2.28803    -2.32342    -2.59011     0.04956    -0.01719     0.01204
  external pressure =       -2.40 kB  Pullay stress =        0.00 kB
 VOLUME and BASIS-vectors are now :
 -----------------------------------------------------------------------------
  energy-cutoff  :      600.00
  volume of cell :     1314.40
      direct lattice vectors                 reciprocal lattice vectors
     9.516923185 -0.002684799  0.002361656     0.105076593  0.003772737  0.001804014
    -0.362547004 10.096280964  0.002547474     0.000027909  0.099047341  0.000133332
    -0.234198681 -0.018348635 13.679509389    -0.000018146 -0.000019096  0.073101701
  length of vectors
     9.516923857 10.102788532 13.681526334     0.105159776  0.099047434  0.073101705

VASP's OUTCAR for polymorph S4, relaxed in r2SCAN+D3(BJ)
  FREE ENERGIE OF THE ION-ELECTRON SYSTEM (eV)
  ---------------------------------------------------
  free  energy   TOTEN  =      -281.05392479 eV
  energy  without entropy=     -281.05392479  energy(sigma->0) =     -281.05392479
 Edisp (eV)   -3.63756
  in kB      -2.45022    -2.56703    -2.53120     0.06461    -0.01205     0.05084
  external pressure =       -2.52 kB  Pullay stress =        0.00 kB
 VOLUME and BASIS-vectors are now :
 -----------------------------------------------------------------------------
  energy-cutoff  :      600.00
  volume of cell :      660.48
      direct lattice vectors                 reciprocal lattice vectors
     8.364528785  0.000357990 -0.003882526     0.119538844 -0.014577828 -0.030681225
     1.087875063  8.928430689 -0.003709016    -0.000012593  0.111996320 -0.016802785
     2.431331814  1.326895313  8.842389621     0.000052482  0.000040577  0.113071082
  length of vectors
     8.364529693  8.994462768  9.266060640     0.124271420  0.113249765  0.113071101

VASP's OUTCAR for polymorph S4, relaxed in r2SCAN+D4
  FREE ENERGIE OF THE ION-ELECTRON SYSTEM (eV)
  ---------------------------------------------------
  free  energy   TOTEN  =      -279.99314771 eV
  energy  without entropy=     -279.99314771  energy(sigma->0) =     -279.99314771
  Edisp (eV):   -2.53298
  in kB      -2.67127    -2.70601    -2.72908     0.04919    -0.05105     0.02094
  external pressure =       -2.70 kB  Pullay stress =        0.00 kB
 VOLUME and BASIS-vectors are now :
 -----------------------------------------------------------------------------
  energy-cutoff  :      600.00
  volume of cell :      670.27
      direct lattice vectors                 reciprocal lattice vectors
     8.406487006  0.019330636  0.003164758     0.119001236 -0.014759841 -0.030657416
     1.113545023  8.981971741 -0.001932370    -0.000249770  0.111361492 -0.016746540
     2.454003351  1.340880307  8.880012896    -0.000042465  0.000029494  0.112619731
  length of vectors
     8.406509827  9.050734921  9.309925966     0.123770045  0.112613901  0.112619743

VASP's OUTCAR for polymorph S4, relaxed in r2SCAN+rVV10
  FREE ENERGIE OF THE ION-ELECTRON SYSTEM (eV)
  ---------------------------------------------------
  free  energy   TOTEN  =      -269.65490136 eV
  energy  without entropy=     -269.65490136  energy(sigma->0) =     -269.65490136
  in kB      -2.49227    -2.60161    -2.31886     0.09840    -0.11046    -0.05137
  external pressure =       -2.47 kB  Pullay stress =        0.00 kB
 VOLUME and BASIS-vectors are now :
 -----------------------------------------------------------------------------
  energy-cutoff  :      600.00
  volume of cell :      661.63
      direct lattice vectors                 reciprocal lattice vectors
     8.376986257  0.001101332  0.049734273     0.119554691 -0.014565507 -0.029998738
     1.087966121  8.925762188  0.002106718     0.000085539  0.112028810 -0.016888476
     2.386297659  1.334190748  8.862370019    -0.000670943  0.000055108  0.113008997
  length of vectors
     8.377133964  8.991824362  9.274485637     0.124118502  0.113294670  0.113011002

VASP's OUTCAR for polymorph S3, relaxed in r2SCAN+D3(BJ)
  FREE ENERGIE OF THE ION-ELECTRON SYSTEM (eV)
  ---------------------------------------------------
  free  energy   TOTEN  =      -280.95094076 eV
  energy  without entropy=     -280.95094076  energy(sigma->0) =     -280.95094076
 Edisp (eV)   -3.56633
  in kB      -2.88816    -3.08431    -3.46996     0.00000     0.00000    -0.00329
  external pressure =       -3.15 kB  Pullay stress =        0.00 kB
 VOLUME and BASIS-vectors are now :
 -----------------------------------------------------------------------------
  energy-cutoff  :      600.00
  volume of cell :      674.00
      direct lattice vectors                 reciprocal lattice vectors
    -6.723882517  0.000000000 -0.000604722    -0.148722785 -0.000000000 -0.009041647
     0.446251864 -0.000000000 -7.340235304     0.000012252  0.000000000 -0.136234670
     0.000000000-13.656206647  0.000000000    -0.000000000 -0.073226777  0.000000000
  length of vectors
     6.723882544  7.353787803 13.656206647     0.148997376  0.136234670  0.073226777

VASP's OUTCAR for polymorph S3, relaxed in r2SCAN+D4
  FREE ENERGIE OF THE ION-ELECTRON SYSTEM (eV)
  ---------------------------------------------------
  free  energy   TOTEN  =      -279.90896200 eV
  energy  without entropy=     -279.90896200  energy(sigma->0) =     -279.90896200
  Edisp (eV):   -2.48970
  in kB      -2.73913    -2.91893    -3.33783     0.00000     0.00000     0.00272
  external pressure =       -3.00 kB  Pullay stress =        0.00 kB
 VOLUME and BASIS-vectors are now :
 -----------------------------------------------------------------------------
  energy-cutoff  :      600.00
  volume of cell :      682.26
      direct lattice vectors                 reciprocal lattice vectors
    -6.745955420  0.000000000 -0.004584947    -0.148230910  0.000000000 -0.008917972
     0.443370399  0.000000000 -7.369522766     0.000092222  0.000000000 -0.135688449
     0.000000000-13.722977229  0.000000000     0.000000000 -0.072870485  0.000000000
  length of vectors
     6.745956979  7.382847900 13.722977229     0.148498932  0.135688480  0.072870485

VASP's OUTCAR for polymorph S3, relaxed in r2SCAN+rVV10
  FREE ENERGIE OF THE ION-ELECTRON SYSTEM (eV)
  ---------------------------------------------------
  free  energy   TOTEN  =      -269.53561553 eV
  energy  without entropy=     -269.53561553  energy(sigma->0) =     -269.53561553
  in kB      -3.18403    -3.39006    -3.71741     0.00000     0.00000     0.04456
  external pressure =       -3.43 kB  Pullay stress =        0.00 kB
 VOLUME and BASIS-vectors are now :
 -----------------------------------------------------------------------------
  energy-cutoff  :      600.00
  volume of cell :      675.49
      direct lattice vectors                 reciprocal lattice vectors
    -6.726336608 -0.000000000  0.013038886    -0.148686310 -0.000000000 -0.008756264
     0.432829577  0.000000000 -7.349690501    -0.000263780 -0.000000000 -0.136075685
     0.000000000-13.665425471  0.000000000     0.000000000 -0.073177378  0.000000000
  length of vectors
     6.726349246  7.362424322 13.665425471     0.148943919  0.136075941  0.073177378

VASP's OUTCAR for polymorph S14, relaxed in r2SCAN+D3(BJ)
  FREE ENERGIE OF THE ION-ELECTRON SYSTEM (eV)
  ---------------------------------------------------
  free  energy   TOTEN  =      -561.67633408 eV
  energy  without entropy=     -561.67633408  energy(sigma->0) =     -561.67633408
 Edisp (eV)   -7.23358
  in kB      -2.12557    -1.77735    -1.73296    -0.02638    -0.00035     0.05860
  external pressure =       -1.88 kB  Pullay stress =        0.00 kB
 VOLUME and BASIS-vectors are now :
 -----------------------------------------------------------------------------
  energy-cutoff  :      600.00
  volume of cell :     1330.61
      direct lattice vectors                 reciprocal lattice vectors
     7.217243589  0.001170452 -0.001554529     0.138556565 -0.000656779 -0.002760532
     0.050535912 10.671483107 -0.002437405    -0.000015704  0.093707224 -0.002353443
     0.346262155  0.433950546 17.276335677     0.000012465  0.000013161  0.057882064
  length of vectors
     7.217243851 10.671603043 17.285253397     0.138585618  0.093736774  0.057882067

VASP's OUTCAR for polymorph S14, relaxed in r2SCAN+D4
  FREE ENERGIE OF THE ION-ELECTRON SYSTEM (eV)
  ---------------------------------------------------
  free  energy   TOTEN  =      -559.60217832 eV
  energy  without entropy=     -559.60217832  energy(sigma->0) =     -559.60217832
  Edisp (eV):   -5.04271
  in kB      -2.06771    -1.74894    -1.64414    -0.00914    -0.01409     0.01462
  external pressure =       -1.82 kB  Pullay stress =        0.00 kB
 VOLUME and BASIS-vectors are now :
 -----------------------------------------------------------------------------
  energy-cutoff  :      600.00
  volume of cell :     1348.72
      direct lattice vectors                 reciprocal lattice vectors
     7.239866161 -0.024133160 -0.005521540     0.138121506 -0.000167556 -0.002669358
     0.013269632 10.722674556  0.013550788     0.000308990  0.093263065 -0.002479315
     0.336328182  0.460753251 17.373820849     0.000043655 -0.000072794  0.057558948
  length of vectors
     7.239908489 10.722691329 17.383183285     0.138147399  0.093296526  0.057559011

VASP's OUTCAR for polymorph S14, relaxed in r2SCAN+rVV10
  FREE ENERGIE OF THE ION-ELECTRON SYSTEM (eV)
  ---------------------------------------------------
  free  energy   TOTEN  =      -538.85294182 eV
  energy  without entropy=     -538.85294182  energy(sigma->0) =     -538.85294182
  in kB      -2.64313    -2.23367    -2.25745    -0.01468    -0.03682    -0.00342
  external pressure =       -2.38 kB  Pullay stress =        0.00 kB
 VOLUME and BASIS-vectors are now :
 -----------------------------------------------------------------------------
  energy-cutoff  :      600.00
  volume of cell :     1336.57
      direct lattice vectors                 reciprocal lattice vectors
     7.227725454  0.029564766  0.018437658     0.138348368 -0.000064586  0.003139742
     0.005176173 10.688671378 -0.008210531    -0.000388563  0.093558951  0.002298453
    -0.392815785 -0.426641315 17.300106588    -0.000147630  0.000044471  0.057800857
  length of vectors
     7.227809438 10.688675784 17.309824234     0.138384006  0.093587986  0.057801062

VASP's OUTCAR for polymorph S6, relaxed in r2SCAN+D3(BJ)
  FREE ENERGIE OF THE ION-ELECTRON SYSTEM (eV)
  ---------------------------------------------------
  free  energy   TOTEN  =      -280.99689096 eV
  energy  without entropy=     -280.99689096  energy(sigma->0) =     -280.99689096
 Edisp (eV)   -3.64079
  in kB      -2.47140    -2.37360    -2.76149     0.15804    -0.02831    -0.02585
  external pressure =       -2.54 kB  Pullay stress =        0.00 kB
 VOLUME and BASIS-vectors are now :
 -----------------------------------------------------------------------------
  energy-cutoff  :      600.00
  volume of cell :      661.91
      direct lattice vectors                 reciprocal lattice vectors
     6.867299262  0.002156845 -0.000858484     0.145608023  0.030826278  0.000415509
    -1.422432392  6.718877771 -0.001017491    -0.000046694  0.148824551  0.000380872
    -0.033159570 -0.036720912 14.344514670     0.000008711  0.000012401  0.069713111
  length of vectors
     6.867299654  6.867796841 14.344599998     0.148835911  0.148825046  0.069713113

VASP's OUTCAR for polymorph S6, relaxed in r2SCAN+D4
  FREE ENERGIE OF THE ION-ELECTRON SYSTEM (eV)
  ---------------------------------------------------
  free  energy   TOTEN  =      -279.92944810 eV
  energy  without entropy=     -279.92944810  energy(sigma->0) =     -279.92944810
  Edisp (eV):   -2.53969
  in kB      -2.57461    -2.52122    -2.81186     0.16633    -0.00997     0.00060
  external pressure =       -2.64 kB  Pullay stress =        0.00 kB
 VOLUME and BASIS-vectors are now :
 -----------------------------------------------------------------------------
  energy-cutoff  :      600.00
  volume of cell :      669.49
      direct lattice vectors                 reciprocal lattice vectors
     6.894996980  0.009610433 -0.006568226     0.144990680  0.030533537  0.000569888
    -1.420883832  6.747311385 -0.007664646    -0.000205990  0.148164429  0.000551659
    -0.045252695 -0.053627854 14.386444698     0.000066087  0.000092878  0.069510431
  length of vectors
     6.895006806  6.895301337 14.386615822     0.148171924  0.148165599  0.069510524

VASP's OUTCAR for polymorph S6, relaxed in r2SCAN+rVV10
  FREE ENERGIE OF THE ION-ELECTRON SYSTEM (eV)
  ---------------------------------------------------
  free  energy   TOTEN  =      -269.57114858 eV
  energy  without entropy=     -269.57114858  energy(sigma->0) =     -269.57114858
  in kB      -2.56056    -2.35744    -2.74140     0.09744    -0.06764     0.00653
  external pressure =       -2.55 kB  Pullay stress =        0.00 kB
 VOLUME and BASIS-vectors are now :
 -----------------------------------------------------------------------------
  energy-cutoff  :      600.00
  volume of cell :      662.64
      direct lattice vectors                 reciprocal lattice vectors
     6.871167861  0.030247345  0.030270894     0.145395071  0.031490840  0.000447449
    -1.454077444  6.713153893  0.028691940    -0.000656791  0.148817383  0.000382801
    -0.036135892 -0.037075400 14.351407033    -0.000305363 -0.000363944  0.069677870
  length of vectors
     6.871301114  6.868886346 14.351500417     0.148766932  0.148819324  0.069679489

VASP's OUTCAR for polymorph S777, relaxed in r2SCAN+D3(BJ)
  FREE ENERGIE OF THE ION-ELECTRON SYSTEM (eV)
  ---------------------------------------------------
  free  energy   TOTEN  =      -140.99896911 eV
  energy  without entropy=     -140.98844958  energy(sigma->0) =     -140.99370935
 Edisp (eV)   -1.86378
  in kB      -4.45583    -1.75233    -2.76869     0.02143    -0.74609     0.14924
  external pressure =       -2.99 kB  Pullay stress =        0.00 kB
 VOLUME and BASIS-vectors are now :
 -----------------------------------------------------------------------------
  energy-cutoff  :      600.00
  volume of cell :      324.47
      direct lattice vectors                 reciprocal lattice vectors
     3.731753115 -0.000011108  0.000302572     0.267966435  0.008357837  0.051271588
    -0.279947829  8.943123030  0.005294557    -0.000000274  0.111813323  0.007482388
    -1.839857077 -0.650580376  9.721902624    -0.000008340 -0.000061154  0.102854854
  length of vectors
     3.731753128  8.947505146  9.915831761     0.272955380  0.112063399  0.102854872

VASP's OUTCAR for polymorph S777, relaxed in r2SCAN+D4
  FREE ENERGIE OF THE ION-ELECTRON SYSTEM (eV)
  ---------------------------------------------------
  free  energy   TOTEN  =      -140.45752117 eV
  energy  without entropy=     -140.44699777  energy(sigma->0) =     -140.45225947
  Edisp (eV):   -1.30532
  in kB      -4.67689    -2.07330    -3.08788     0.04392    -0.67932     0.13372
  external pressure =       -3.28 kB  Pullay stress =        0.00 kB
 VOLUME and BASIS-vectors are now :
 -----------------------------------------------------------------------------
  energy-cutoff  :      600.00
  volume of cell :      328.25
      direct lattice vectors                 reciprocal lattice vectors
     3.746767412 -0.003299058 -0.000263642     0.266907791  0.008469821  0.051098648
    -0.288958902  8.976488851  0.021451230     0.000098588  0.111387972  0.007253661
    -1.848161228 -0.633858587  9.758718056     0.000006994 -0.000244620  0.102457912
  length of vectors
     3.746768874  8.981164150  9.952389398     0.271887070  0.111623947  0.102458204

VASP's OUTCAR for CuCl2, relaxed in r2SCAN+D3(BJ)
  FREE ENERGIE OF THE ION-ELECTRON SYSTEM (eV)
  ---------------------------------------------------
  free  energy   TOTEN  =       -25.50186422 eV
  energy  without entropy=      -25.50186422  energy(sigma->0) =      -25.50186422
 Edisp (eV)   -0.34387
  in kB      -2.96761    -3.25784    -3.01909    -0.00000     0.00000    -0.08902
  external pressure =       -3.08 kB  Pullay stress =        0.00 kB
 VOLUME and BASIS-vectors are now :
 -----------------------------------------------------------------------------
  energy-cutoff  :      600.00
  volume of cell :       63.95
      direct lattice vectors                 reciprocal lattice vectors
    -0.000000000 -3.298002813  0.000000000    -0.147729231 -0.303213811 -0.080369651
    -3.389658494  1.649001406  0.009352313    -0.294976171  0.000000000  0.014062447
    -0.272691162  1.649001406 -5.720014198    -0.000482291 -0.000000000 -0.174801749
  length of vectors
     3.298002813  3.769493045  5.959205361     0.346730185  0.295311181  0.174802414

VASP's OUTCAR for CuCl2, relaxed in r2SCAN+D4
  FREE ENERGIE OF THE ION-ELECTRON SYSTEM (eV)
  ---------------------------------------------------
  free  energy   TOTEN  =       -25.44893534 eV
  energy  without entropy=      -25.44893534  energy(sigma->0) =      -25.44893534
  Edisp (eV):   -0.28696
  in kB      -3.11072    -3.28326    -3.06194     0.00000     0.00000    -0.16292
  external pressure =       -3.15 kB  Pullay stress =        0.00 kB
 VOLUME and BASIS-vectors are now :
 -----------------------------------------------------------------------------
  energy-cutoff  :      600.00
  volume of cell :       64.76
      direct lattice vectors                 reciprocal lattice vectors
    -0.000000000 -3.299871991  0.000000000    -0.147019875 -0.303042058 -0.080113526
    -3.409113546  1.649935995  0.015071722    -0.293271770  0.000000000  0.013484508
    -0.264635339  1.649935995 -5.755499325    -0.000767980 -0.000000000 -0.173711560
  length of vectors
     3.299871991  3.787422754  5.993170541     0.346218876  0.293581613  0.173713257

VASP's OUTCAR for NaCl, relaxed in r2SCAN+D3(BJ)
  FREE ENERGIE OF THE ION-ELECTRON SYSTEM (eV)
  ---------------------------------------------------
  free  energy   TOTEN  =       -14.00956320 eV
  energy  without entropy=      -14.00956320  energy(sigma->0) =      -14.00956320
 Edisp (eV)   -0.21570
  in kB       0.08300     0.08300     0.08300     0.00000     0.00000    -0.00000
  external pressure =        0.08 kB  Pullay stress =        0.00 kB
 VOLUME and BASIS-vectors are now :
 -----------------------------------------------------------------------------
  energy-cutoff  :      600.00
  volume of cell :       42.53
      direct lattice vectors                 reciprocal lattice vectors
     0.000000000  2.770422332  2.770422332    -0.180477898  0.180477898  0.180477898
     2.770422332 -0.000000000  2.770422332     0.180477898 -0.180477898  0.180477898
     2.770422332  2.770422332  0.000000000     0.180477898  0.180477898 -0.180477898
  length of vectors
     3.917968835  3.917968835  3.917968835     0.312596890  0.312596890  0.312596890

VASP's OUTCAR for NaCl, relaxed in r2SCAN+D4
  FREE ENERGIE OF THE ION-ELECTRON SYSTEM (eV)
  ---------------------------------------------------
  free  energy   TOTEN  =       -13.87803198 eV
  energy  without entropy=      -13.87803198  energy(sigma->0) =      -13.87803198
  Edisp (eV):   -0.08149
  in kB      -0.00078    -0.00078    -0.00078     0.00000     0.00000    -0.00000
  external pressure =       -0.00 kB  Pullay stress =        0.00 kB
 VOLUME and BASIS-vectors are now :
 -----------------------------------------------------------------------------
  energy-cutoff  :      600.00
  volume of cell :       43.31
      direct lattice vectors                 reciprocal lattice vectors
     0.000000000  2.787207885  2.787207885    -0.179390996  0.179390996  0.179390996
     2.787207885 -0.000000000  2.787207885     0.179390996 -0.179390996  0.179390996
     2.787207885  2.787207885 -0.000000000     0.179390996  0.179390996 -0.179390996
  length of vectors
     3.941707193  3.941707193  3.941707193     0.310714320  0.310714320  0.310714320

VASP's OUTCAR for CuTe2Cl, relaxed in r2SCAN+D3(BJ)
  FREE ENERGIE OF THE ION-ELECTRON SYSTEM (eV)
  ---------------------------------------------------
  free  energy   TOTEN  =      -279.27967946 eV
  energy  without entropy=     -279.27967946  energy(sigma->0) =     -279.27967946
 Edisp (eV)   -2.64051
  in kB      -1.65219    -1.53996    -1.15838     0.00000     0.00000     0.05462
  external pressure =       -1.45 kB  Pullay stress =        0.00 kB
 VOLUME and BASIS-vectors are now :
 -----------------------------------------------------------------------------
  energy-cutoff  :      600.00
  volume of cell :      435.54
      direct lattice vectors                 reciprocal lattice vectors
    -0.000000000 -4.994095753 -0.000000000     0.000000000 -0.200236449  0.000000000
    -8.157722107 -0.000000000  0.003996388    -0.122568851  0.000000000  0.029370787
    -2.561435012 -0.000000000-10.689265693    -0.000045825  0.000000000 -0.093540815
  length of vectors
     4.994095753  8.157723086 10.991876563     0.200236449  0.126038749  0.093540826

VASP's OUTCAR for CuTe2Cl, relaxed in r2SCAN+D4
  FREE ENERGIE OF THE ION-ELECTRON SYSTEM (eV)
  ---------------------------------------------------
  free  energy   TOTEN  =      -278.77011731 eV
  energy  without entropy=     -278.77011731  energy(sigma->0) =     -278.77011731
  Edisp (eV):   -2.09214
  in kB      -2.43769    -2.34711    -2.27977     0.00000     0.00000    -0.04287
  external pressure =       -2.35 kB  Pullay stress =        0.00 kB
 VOLUME and BASIS-vectors are now :
 -----------------------------------------------------------------------------
  energy-cutoff  :      600.00
  volume of cell :      443.01
      direct lattice vectors                 reciprocal lattice vectors
     0.000000000 -5.028553666  0.000000000     0.000000000 -0.198864339  0.000000000
    -8.169597984  0.000000000 -0.003520592    -0.122417640  0.000000000  0.029228931
    -2.575051993  0.000000000-10.784923580     0.000039962  0.000000000 -0.092731571
  length of vectors
     5.028553666  8.169598742 11.088077804     0.198864339  0.125858686  0.092731579

VASP's OUTCAR for CuCl, relaxed in r2SCAN+D3(BJ)
  FREE ENERGIE OF THE ION-ELECTRON SYSTEM (eV)
  ---------------------------------------------------
  free  energy   TOTEN  =       -18.27160073 eV
  energy  without entropy=      -18.27160073  energy(sigma->0) =      -18.27160073
 Edisp (eV)   -0.28136
  in kB      -5.31461    -5.31461    -5.31461    -0.00000     0.00000    -0.00000
  external pressure =       -5.31 kB  Pullay stress =        0.00 kB
 VOLUME and BASIS-vectors are now :
 -----------------------------------------------------------------------------
  energy-cutoff  :      600.00
  volume of cell :       37.57
      direct lattice vectors                 reciprocal lattice vectors
     0.000000000  2.658365951  2.658365951    -0.188085466  0.188085466  0.188085466
     2.658365951 -0.000000000  2.658365951     0.188085466 -0.188085466  0.188085466
     2.658365951  2.658365951 -0.000000000     0.188085466  0.188085466 -0.188085466
  length of vectors
     3.759497182  3.759497182  3.759497182     0.325773584  0.325773584  0.325773584

VASP's OUTCAR for CuCl, relaxed in r2SCAN+D4
  FREE ENERGIE OF THE ION-ELECTRON SYSTEM (eV)
  ---------------------------------------------------
  free  energy   TOTEN  =       -18.21783026 eV
  energy  without entropy=      -18.21783026  energy(sigma->0) =      -18.21783026
  Edisp (eV):   -0.22595
  in kB      -6.04715    -6.04715    -6.04715     0.00000     0.00000    -0.00000
  external pressure =       -6.05 kB  Pullay stress =        0.00 kB
 VOLUME and BASIS-vectors are now :
 -----------------------------------------------------------------------------
  energy-cutoff  :      600.00
  volume of cell :       37.83
      direct lattice vectors                 reciprocal lattice vectors
     0.000000000  2.664348225  2.664348225    -0.187663157  0.187663157  0.187663157
     2.664348225 -0.000000000  2.664348225     0.187663157 -0.187663157  0.187663157
     2.664348225  2.664348225 -0.000000000     0.187663157  0.187663157 -0.187663157
  length of vectors
     3.767957394  3.767957394  3.767957394     0.325042123  0.325042123  0.325042123

VASP's OUTCAR for TeCl4, relaxed in r2SCAN+D3(BJ)
  FREE ENERGIE OF THE ION-ELECTRON SYSTEM (eV)
  ---------------------------------------------------
  free  energy   TOTEN  =      -429.54512524 eV
  energy  without entropy=     -429.54512524  energy(sigma->0) =     -429.54512524
 Edisp (eV)   -3.89319
  in kB      -0.08588    -0.06947    -0.11391    -0.00000    -0.00000    -0.01093
  external pressure =       -0.09 kB  Pullay stress =        0.00 kB
 VOLUME and BASIS-vectors are now :
 -----------------------------------------------------------------------------
  energy-cutoff  :      600.00
  volume of cell :     1185.49
      direct lattice vectors                 reciprocal lattice vectors
     8.430645054 -5.227382713  0.000754123     0.059304764 -0.095650161  0.029952575
     8.430645054  5.227382713  0.000754123     0.059311414  0.095650161 -0.044397041
     1.637885645  5.227382713 13.450115072    -0.000006651 -0.000000000  0.074349616
  length of vectors
     9.919743274  9.919743274 14.522871440     0.116461002  0.120987167  0.074349616

VASP's OUTCAR for TeCl4, relaxed in r2SCAN+D4
  FREE ENERGIE OF THE ION-ELECTRON SYSTEM (eV)
  ---------------------------------------------------
  free  energy   TOTEN  =      -429.03557210 eV
  energy  without entropy=     -429.03557210  energy(sigma->0) =     -429.03557210
  Edisp (eV):   -3.32985
  in kB      -0.28635    -0.27691    -0.31361    -0.00000    -0.00000    -0.00326
  external pressure =       -0.29 kB  Pullay stress =        0.00 kB
 VOLUME and BASIS-vectors are now :
 -----------------------------------------------------------------------------
  energy-cutoff  :      600.00
  volume of cell :     1203.59
      direct lattice vectors                 reciprocal lattice vectors
     8.473825593 -5.252342261  0.001027919     0.059001613 -0.095195624  0.029792790
     8.473825593  5.252342261  0.001027919     0.059010584  0.095195624 -0.044164867
     1.646705416  5.252342261 13.521450020    -0.000008971 -0.000000000  0.073957658
  length of vectors
     9.969594799  9.969594799 14.598916008     0.115892224  0.120395147  0.073957658

VASP's OUTCAR for TeCl4, relaxed in r2SCAN+rVV10
  FREE ENERGIE OF THE ION-ELECTRON SYSTEM (eV)
  ---------------------------------------------------
  free  energy   TOTEN  =      -417.0751100873 eV
  energy  without entropy=     -417.0751100873  energy(sigma->0) =     -417.07511009
  in kB        0.1510908      0.2424299      0.0392415     -0.0000000      0.0000000      0.0380630
  external PRESSURE =       0.1442541 kB  Pullay stress =       0.0000000 kB
 VOLUME and BASIS-vectors are now :
 -----------------------------------------------------------------------------
  energy-cutoff  :      600.00
  volume of cell :     1163.03
      direct lattice vectors                 reciprocal lattice vectors
     8.376744511 -5.193163428  0.016663657     0.059628862 -0.096280428  0.030261154
     8.376744511  5.193163428  0.016663657     0.059777674  0.096280428 -0.044546442
     1.599626397  5.193163428 13.370808473    -0.000148813 -0.000000000  0.074807596
  length of vectors
     9.855915618  9.855915618 14.432819206     0.117223118  0.121768948  0.074807745

VASP's OUTCAR for TeCl4 gas, relaxed in r2SCAN+D3(BJ)
  FREE ENERGIE OF THE ION-ELECTRON SYSTEM (eV)
  ---------------------------------------------------
  free  energy   TOTEN  =       -52.58499101 eV
  energy  without entropy=      -52.58499101  energy(sigma->0) =      -52.58499101
 Edisp (eV)   -0.07298
  in kB      -0.02276    -0.01319    -0.01232    -0.00235    -0.00187     0.00340
  external pressure =       -0.02 kB  Pullay stress =        0.00 kB
 VOLUME and BASIS-vectors are now :
 -----------------------------------------------------------------------------
  energy-cutoff  :      600.00
  volume of cell :     2841.94
      direct lattice vectors                 reciprocal lattice vectors
    13.488920000 -0.000000000  0.000000000     0.074134920 -0.000000000 -0.000000000
     0.000000000 14.293740000 -0.000000000     0.000000000  0.069960696 -0.000000000
     0.000000000  0.000000000 14.739810000    -0.000000000  0.000000000  0.067843480
  length of vectors
    13.488920000 14.293740000 14.739810000     0.074134920  0.069960696  0.067843480

VASP's OUTCAR for TeCl4 gas, relaxed in r2SCAN+D4
  FREE ENERGIE OF THE ION-ELECTRON SYSTEM (eV)
  ---------------------------------------------------
  free  energy   TOTEN  =       -52.57552940 eV
  energy  without entropy=      -52.57552940  energy(sigma->0) =      -52.57552940
  Edisp (eV):   -0.06352
  in kB      -0.02253    -0.01333    -0.01243    -0.00241    -0.00196     0.00337
  external pressure =       -0.02 kB  Pullay stress =        0.00 kB
 VOLUME and BASIS-vectors are now :
 -----------------------------------------------------------------------------
  energy-cutoff  :      600.00
  volume of cell :     2841.94
      direct lattice vectors                 reciprocal lattice vectors
    13.488920000 -0.000000000  0.000000000     0.074134920 -0.000000000 -0.000000000
     0.000000000 14.293740000 -0.000000000     0.000000000  0.069960696 -0.000000000
     0.000000000  0.000000000 14.739810000    -0.000000000  0.000000000  0.067843480
  length of vectors
    13.488920000 14.293740000 14.739810000     0.074134920  0.069960696  0.067843480

VASP's OUTCAR for TeCl4 gas, relaxed in r2SCAN+rVV10
  FREE ENERGIE OF THE ION-ELECTRON SYSTEM (eV)
  ---------------------------------------------------
  free  energy   TOTEN  =       -50.9846616892 eV
  energy  without entropy=      -50.9846616892  energy(sigma->0) =      -50.98466169
  in kB       -0.0136794     -0.0431255     -0.0412243      0.0030135     -0.0059528     -0.0053211
  external PRESSURE =      -0.0326764 kB  Pullay stress =       0.0000000 kB
 VOLUME and BASIS-vectors are now :
 -----------------------------------------------------------------------------
  energy-cutoff  :      600.00
  volume of cell :     2841.94
      direct lattice vectors                 reciprocal lattice vectors
    13.488920000 -0.000000000  0.000000000     0.074134920 -0.000000000 -0.000000000
     0.000000000 14.293740000 -0.000000000     0.000000000  0.069960696 -0.000000000
     0.000000000  0.000000000 14.739810000    -0.000000000  0.000000000  0.067843480
  length of vectors
    13.488920000 14.293740000 14.739810000     0.074134920  0.069960696  0.067843480
